# Local structure and the atoms' vibrations: BaSrHgPbO4, polymorph S6

The nominal charges in BaSrHgPbO4 are Ba +2, Sr +2, Hg +2, Pb +2 and O -2.

Local structure and the atoms' vibrations of polymorph S6: near contacts, from the learned potential's harmonic phonons
| Pair | Contacts in the primitive cell | Mean length (Å) | Static variance (Å²) | Thermal σ² at 20 K (Å²) | At 300 K | Range of lengths (Å) | Range of σ² at 300 K |
| --- | --- | --- | --- | --- | --- | --- | --- |
| Sr–O | 48 | 2.560 | 0.0099 | 0.0048 | 0.0105 | 2.423 to 2.813 | 0.0062 to 0.0217 |
| Ba–O | 48 | 2.702 | 0.0165 | 0.0047 | 0.0110 | 2.518 to 2.933 | 0.0058 to 0.0176 |
| Hg–O | 16 | 1.989 | 0.0001 | 0.0020 | 0.0023 | 1.976 to 2.004 | 0.0022 to 0.0024 |
| Pb–O | 24 | 2.195 | 0.0048 | 0.0029 | 0.0043 | 2.089 to 2.254 | 0.0027 to 0.0054 |

The atoms' vibrations in S6, where β is the reduced partition function ratio for a nominal isotope one unit heavier than the element's mean mass
| Element | Kinetic energy at 300 K (meV) | Mean force constant (N/m) | 1000 ln β per mass unit at 300 K | At 600 K |
| --- | --- | --- | --- | --- |
| O | 48.84 | 138 | 22.89 | 6.07 |
| Sr | 40.46 | 119 | 0.73 | 0.19 |
| Ba | 39.80 | 113 | 0.29 | 0.07 |
| Hg | 40.17 | 242 | 0.27 | 0.07 |
| Pb | 39.95 | 202 | 0.22 | 0.06 |

Limits and warnings
The motion is harmonic, so the peaks are symmetric. These values have no error bar of their own.
No separate long-range electric term is added to the phonons, so the splitting of longitudinal from transverse optical modes is missing at Γ and rough near it.
Neutrons are strongly absorbed by natural Hg, and that absorption is left out.

Wall time and hardware
The phonons, the pair distributions and the neutron spectra together, in the learned potential, for S6 (64 atoms in the cell): 117 s on one H100 and 20 CPU cores, both shared with up to five other calculations.
